# Phonons of S32 in DFT: TlAgAs3AuO9

Calculated with VASP (r²SCAN+rVV10) and phonopy.

## The displacements

| Run | Atom | Displacement (Å) | Energy above the undisplaced cell (meV) | Restoring force over displacement (eV/Å²) | Electronic steps |
| --- | --- | --- | --- | --- | --- |
| 1 | O 1 | 0.0123 −0.0088 0.0131 | 2.72 | 11.846 | 14 |
| 2 | O 1 | −0.0027 0.0159 0.0118 | 4.69 | 21.052 | 12 |
| 3 | O 1 | −0.0152 −0.0073 0.0107 | 4.59 | 20.179 | 13 |
| 4 | O 4 | 0.0123 −0.0088 0.0131 | 4.75 | 21.419 | 13 |
| 5 | O 4 | −0.0027 0.0159 0.0118 | 2.64 | 10.324 | 14 |
| 6 | O 4 | −0.0152 −0.0073 0.0107 | 4.15 | 17.933 | 13 |
| 7 | O 7 | 0.0123 −0.0088 0.0131 | 4.00 | 17.542 | 15 |
| 8 | O 7 | −0.0027 0.0159 0.0118 | 4.90 | 22.013 | 14 |
| 9 | O 7 | −0.0152 −0.0073 0.0107 | 2.42 | 9.645 | 14 |
| 10 | O 10 | 0.0123 −0.0088 0.0131 | 2.60 | 11.907 | 15 |
| 11 | O 10 | −0.0027 0.0159 0.0118 | 4.63 | 21.842 | 13 |
| 12 | O 10 | −0.0152 −0.0073 0.0107 | 4.41 | 20.488 | 13 |
| 13 | O 13 | 0.0123 −0.0088 0.0131 | 4.55 | 20.842 | 15 |
| 14 | O 13 | −0.0027 0.0159 0.0118 | 4.52 | 20.578 | 13 |
| 15 | O 13 | −0.0152 −0.0073 0.0107 | 2.50 | 10.904 | 15 |
| 16 | O 16 | 0.0123 −0.0088 0.0131 | 4.78 | 21.692 | 18 |
| 17 | O 16 | −0.0027 0.0159 0.0118 | 2.07 | 8.203 | 12 |
| 18 | O 16 | −0.0152 −0.0073 0.0107 | 4.88 | 22.183 | 14 |
| 19 | O 37 | 0.0123 −0.0088 0.0131 | 2.51 | 10.469 | 14 |
| 20 | O 37 | −0.0027 0.0159 0.0118 | 4.39 | 19.455 | 14 |
| 21 | O 37 | −0.0152 −0.0073 0.0107 | 4.43 | 19.642 | 13 |
| 22 | O 40 | 0.0123 −0.0088 0.0131 | 4.82 | 21.749 | 13 |
| 23 | O 40 | −0.0027 0.0159 0.0118 | 1.97 | 7.570 | 14 |
| 24 | O 40 | −0.0152 −0.0073 0.0107 | 4.31 | 18.987 | 13 |
| 25 | O 43 | 0.0123 −0.0088 0.0131 | 4.28 | 19.476 | 20 |
| 26 | O 43 | −0.0027 0.0159 0.0118 | 4.65 | 21.013 | 15 |
| 27 | O 43 | −0.0152 −0.0073 0.0107 | 2.65 | 10.805 | 13 |
| 28 | As 55 | 0.0123 −0.0088 0.0131 | 7.16 | 33.071 | 14 |
| 29 | As 55 | −0.0027 0.0159 0.0118 | 7.44 | 35.868 | 13 |
| 30 | As 55 | −0.0152 −0.0073 0.0107 | 7.62 | 37.376 | 14 |
| 31 | As 58 | 0.0123 −0.0088 0.0131 | 6.91 | 31.518 | 13 |
| 32 | As 58 | −0.0027 0.0159 0.0118 | 7.41 | 34.557 | 14 |
| 33 | As 58 | −0.0152 −0.0073 0.0107 | 7.73 | 37.156 | 14 |
| 34 | As 67 | 0.0123 −0.0088 0.0131 | 7.90 | 38.188 | 12 |
| 35 | As 67 | −0.0027 0.0159 0.0118 | 6.96 | 33.543 | 18 |
| 36 | As 67 | −0.0152 −0.0073 0.0107 | 6.99 | 32.006 | 14 |
| 37 | Ag 73 | 0.0123 −0.0088 0.0131 | 2.13 | 7.486 | 17 |
| 38 | Ag 73 | −0.0027 0.0159 0.0118 | 1.93 | 6.934 | 14 |
| 39 | Ag 73 | −0.0152 −0.0073 0.0107 | 2.09 | 8.106 | 14 |
| 40 | Au 79 | 0.0123 −0.0088 0.0131 | 3.53 | 15.434 | 14 |
| 41 | Au 79 | −0.0027 0.0159 0.0118 | 2.78 | 11.800 | 13 |
| 42 | Au 79 | −0.0152 −0.0073 0.0107 | 2.56 | 10.503 | 14 |
| 43 | Tl 85 | 0.0123 −0.0088 0.0131 | 1.40 | 3.751 | 15 |
| 44 | Tl 85 | −0.0027 0.0159 0.0118 | 0.98 | 2.708 | 13 |
| 45 | Tl 85 | −0.0152 −0.0073 0.0107 | 0.71 | 2.349 | 12 |
| 46 | O 1 | −0.0123 0.0088 −0.0131 | 2.90 | 11.785 | 14 |
| 47 | O 1 | 0.0027 −0.0159 −0.0118 | 4.87 | 22.374 | 12 |
| 48 | O 1 | 0.0152 0.0073 −0.0107 | 4.54 | 21.120 | 16 |
| 49 | O 4 | −0.0123 0.0088 −0.0131 | 4.83 | 22.030 | 13 |
| 50 | O 4 | 0.0027 −0.0159 −0.0118 | 2.36 | 10.234 | 15 |
| 51 | O 4 | 0.0152 0.0073 −0.0107 | 4.05 | 18.674 | 14 |
| 52 | O 7 | −0.0123 0.0088 −0.0131 | 4.18 | 18.899 | 18 |
| 53 | O 7 | 0.0027 −0.0159 −0.0118 | 5.07 | 23.401 | 14 |
| 54 | O 7 | 0.0152 0.0073 −0.0107 | 2.33 | 9.645 | 15 |
| 55 | O 10 | −0.0123 0.0088 −0.0131 | 3.04 | 11.879 | 14 |
| 56 | O 10 | 0.0027 −0.0159 −0.0118 | 4.71 | 20.469 | 14 |
| 57 | O 10 | 0.0152 0.0073 −0.0107 | 4.48 | 19.516 | 15 |
| 58 | O 13 | −0.0123 0.0088 −0.0131 | 4.59 | 20.391 | 14 |
| 59 | O 13 | 0.0027 −0.0159 −0.0118 | 4.41 | 19.557 | 14 |
| 60 | O 13 | 0.0152 0.0073 −0.0107 | 2.70 | 10.817 | 17 |
| 61 | O 16 | −0.0123 0.0088 −0.0131 | 4.56 | 20.727 | 15 |
| 62 | O 16 | 0.0027 −0.0159 −0.0118 | 2.11 | 8.192 | 13 |
| 63 | O 16 | 0.0152 0.0073 −0.0107 | 4.62 | 20.780 | 14 |
| 64 | O 37 | −0.0123 0.0088 −0.0131 | 2.57 | 10.457 | 13 |
| 65 | O 37 | 0.0027 −0.0159 −0.0118 | 4.61 | 21.105 | 14 |
| 66 | O 37 | 0.0152 0.0073 −0.0107 | 4.49 | 20.541 | 14 |
| 67 | O 40 | −0.0123 0.0088 −0.0131 | 4.98 | 22.768 | 13 |
| 68 | O 40 | 0.0027 −0.0159 −0.0118 | 1.96 | 7.577 | 14 |
| 69 | O 40 | 0.0152 0.0073 −0.0107 | 4.44 | 20.335 | 14 |
| 70 | O 43 | −0.0123 0.0088 −0.0131 | 4.59 | 20.864 | 12 |
| 71 | O 43 | 0.0027 −0.0159 −0.0118 | 4.92 | 22.358 | 15 |
| 72 | O 43 | 0.0152 0.0073 −0.0107 | 2.58 | 10.922 | 14 |
| 73 | As 55 | −0.0123 0.0088 −0.0131 | 6.76 | 32.170 | 20 |
| 74 | As 55 | 0.0027 −0.0159 −0.0118 | 7.77 | 35.571 | 14 |
| 75 | As 55 | 0.0152 0.0073 −0.0107 | 7.99 | 35.988 | 13 |
| 76 | As 58 | −0.0123 0.0088 −0.0131 | 6.63 | 31.572 | 17 |
| 77 | As 58 | 0.0027 −0.0159 −0.0118 | 7.31 | 34.975 | 14 |
| 78 | As 58 | 0.0152 0.0073 −0.0107 | 8.26 | 38.145 | 12 |
| 79 | As 67 | −0.0123 0.0088 −0.0131 | 8.05 | 37.102 | 17 |
| 80 | As 67 | 0.0027 −0.0159 −0.0118 | 6.96 | 32.757 | 13 |
| 81 | As 67 | 0.0152 0.0073 −0.0107 | 6.91 | 32.786 | 16 |
| 82 | Ag 73 | −0.0123 0.0088 −0.0131 | 1.73 | 7.486 | 15 |
| 83 | Ag 73 | 0.0027 −0.0159 −0.0118 | 1.72 | 6.869 | 13 |
| 84 | Ag 73 | 0.0152 0.0073 −0.0107 | 2.02 | 8.100 | 15 |
| 85 | Au 79 | −0.0123 0.0088 −0.0131 | 3.53 | 15.421 | 14 |
| 86 | Au 79 | 0.0027 −0.0159 −0.0118 | 2.82 | 11.749 | 13 |
| 87 | Au 79 | 0.0152 0.0073 −0.0107 | 2.54 | 10.516 | 13 |
| 88 | Tl 85 | −0.0123 0.0088 −0.0131 | 0.98 | 3.732 | 17 |
| 89 | Tl 85 | 0.0027 −0.0159 −0.0118 | 0.99 | 2.635 | 12 |
| 90 | Tl 85 | 0.0152 0.0073 −0.0107 | 1.11 | 2.293 | 14 |

## The run that the report quotes

```
DAV:   7    -0.139080531466E+04   -0.67635E-03   -0.76757E-03 11344   0.588E-01    0.392E-02
DAV:   8    -0.139080682529E+04   -0.15106E-02   -0.15044E-02 14824   0.322E-01    0.319E-02
DAV:   9    -0.139080701554E+04   -0.19025E-03   -0.20024E-03 11696   0.132E-01    0.249E-02
DAV:  10    -0.139080703152E+04   -0.15985E-04   -0.15238E-04  8592   0.127E-01    0.198E-02
DAV:  11    -0.139080705421E+04   -0.22688E-04   -0.27511E-04 10344   0.522E-02    0.132E-02
DAV:  12    -0.139080704986E+04    0.43479E-05   -0.35507E-05  8368   0.735E-02    0.991E-03
DAV:  13    -0.139080704947E+04    0.39081E-06   -0.21434E-05  7248   0.322E-02
   1 F= -.13908070E+04 E0= -.13908070E+04  d E =-.364622-105
```

```
  FREE ENERGIE OF THE ION-ELECTRON SYSTEM (eV)
  ---------------------------------------------------
  free  energy   TOTEN  =     -1390.80704947 eV

  energy  without entropy=    -1390.80704947  energy(sigma->0) =    -1390.80704947
 POSITION                                       TOTAL-FORCE (eV/Angst)
 -----------------------------------------------------------------------------------
     -0.33995      4.23075     10.33607        -0.063608      0.115807      0.111777
     -7.68177     -0.00000     10.31182         0.004419      0.000954      0.004895
     -0.33995     -4.23075     10.33607         0.004957     -0.002831      0.003382
      4.24030      1.58867     10.48192         0.000260     -0.002888      0.006402
     -3.10152     -2.64208     10.45768         0.002662     -0.005508     -0.001100
     -1.64599     -2.64208      4.21286         0.011532     -0.004466     -0.001338
      1.75559      2.60854     10.43139         0.011410      0.071017      0.090531
     -5.58623     -1.62221     10.40714         0.002385      0.002042      0.003652
     -4.13070     -1.62221      4.16233         0.003118      0.000558      0.002686
      0.89814      4.23075      8.34413        -0.004694      0.072999      0.058185
     -6.44369      0.00000      8.31988         0.005640     -0.002953      0.008193
      0.89814     -4.23075      8.34413         0.005475     -0.003140      0.007641
     -1.26507      5.81942      8.27676         0.003976     -0.014620      0.015103
     -2.72060     -2.64209     14.52157        -0.002380     -0.004674      0.002537
     -1.26507     -2.64209      8.27676        -0.003996     -0.009168     -0.001932
     -5.14028     -1.63641     14.64045         0.023185      0.016648      0.004655
     -3.68475     -1.63641      8.39564        -0.004513      0.002128     -0.005987
     -3.68475      6.82509      8.39564         0.002364      0.006979     -0.006398
      2.07710     -0.00000     10.41455         0.001243     -0.002216      0.008462
     -5.26473     -4.23075     10.39031        -0.006231     -0.007110     -0.009760
     -5.26473      4.23075     10.39031        -0.004572      0.002479     -0.006906
     -0.68184      1.63641     10.33880         0.005110      0.048250      0.031996
      0.77369      1.63641      4.09399         0.002841     -0.005643      0.004957
     -0.68184     -6.82509     10.33880         0.000863     -0.006253      0.006062
     -1.64599      2.64209      4.21286         0.008526     -0.000674     -0.003976
     -3.10152     -5.81942     10.45768        -0.000617      0.003637     -0.001914
     -3.10152      2.64209     10.45768        -0.000313      0.011398      0.006036
      3.31518      0.00000      8.42261         0.011816     -0.022188     -0.004139
     -4.02665     -4.23075      8.39837        -0.004050     -0.003379     -0.006890
     -4.02665      4.23075      8.39837        -0.004875      0.005107     -0.003475
      1.21964      1.62221      8.32729        -0.047529      0.127835      0.132851
     -6.12219     -2.60854      8.30305        -0.002659     -0.004156     -0.004173
     -0.23589      1.62221     14.57211        -0.001403      0.000260     -0.003870
     -1.26507      2.64208      8.27676        -0.008818      0.030255      0.036211
     -8.60690     -1.58867      8.25252        -0.003730      0.003877      0.000407
     -2.72060      2.64208     14.52157        -0.004620      0.004414      0.000513
     -4.22129     -0.00000     16.65631        -0.001652      0.003521      0.009096
     -2.76576     -0.00000     10.41150        -0.001805     -0.001947      0.009160
     -1.31023     -0.00000      4.16669         0.002340     -0.006911      0.001468
      3.21112     -2.60853      4.18657        -0.020262     -0.022756      0.009177
     -5.58623      1.62222     10.40714         0.001893     -0.003091      0.005311
      1.75559     -2.60853     10.43139         0.001354     -0.006922      0.004731
      0.77369     -1.63640      4.09399         0.017772     -0.024623      0.004643
     -8.02367      2.59435     10.31456         0.000886      0.006302      0.007658
     -0.68184     -1.63640     10.33880         0.001264      0.002156      0.006396
     -1.60083      0.00000      8.32294        -0.006900     -0.008537     -0.002347
     -0.14530      0.00000      2.07812         0.001948     -0.006781     -0.006754
     -3.05636      0.00000     14.56775         0.001043      0.006133     -0.004354
      3.65708     -2.59435      8.41988         0.000770     -0.011753     -0.007771
     -5.14028      1.63640     14.64045        -0.008655     -0.002928     -0.003219
     -3.68475      1.63640      8.39564        -0.012358     -0.005101     -0.002502
      1.21964     -1.62222      8.32729        -0.004144     -0.004295     -0.003571
     -7.57772      2.60853     14.54787        -0.003832     -0.001063      0.000474
     -6.12219      2.60853      8.30305        -0.002388      0.004236     -0.002723
      0.28952      2.81608      9.36342         0.123817     -0.608296     -0.355225
     -7.04957     -1.43061      9.32742        -0.014277      0.006315      0.007543
      0.29226     -5.66136      9.35166        -0.019222     -0.001949     -0.001094
      0.29226      5.66136      9.35166         0.019750      0.151521     -0.078123
     -7.04957      1.43061      9.32742        -0.009531     -0.005547     -0.005407
      0.29226     -2.80014      9.35166        -0.005646      0.015664      0.010995
      2.68298     -1.43061      9.40702         0.009967      0.027629     -0.000711
     -4.65885     -5.66136      9.38278         0.028007      0.025268     -0.003870
     -4.65885      2.80014      9.38278         0.011790     -0.009396     -0.014400
      2.68298      1.43061      9.40702        -0.123619     -0.003531     -0.112001
     -4.65885     -2.80014      9.38278         0.016774      0.001820     -0.010084
     -4.65885      5.66136      9.38278         0.012191     -0.003513      0.000834
     -0.72777     -1.38418      3.12241        -0.010073      0.012368     -0.000479
     -3.63883     -1.38418     15.61203        -0.000455     -0.004253     -0.007192
     -2.18330     -1.38418      9.36722         0.015742     -0.004803     -0.010433
     -2.18330      1.38418      9.36722         0.046001      0.036228     -0.024360
     -0.72777      1.38418      3.12241        -0.014061      0.012963      0.000207
     -3.63883      1.38418     15.61203        -0.003896     -0.001637     -0.001344
     -0.45616      4.23075     12.46167        -0.011383      0.001995      0.030316
     -7.79799     -0.00000     12.43743        -0.005699     -0.010874     -0.017875
     -0.45616     -4.23075     12.46167        -0.003894      0.000441     -0.009780
      3.43140      0.00000      6.29701         0.001884      0.004041      0.018745
     -3.91043     -4.23075      6.27277         0.004923     -0.000697      0.009775
     -3.91043      4.23075      6.27277         0.004672     -0.002245      0.007076
     -1.45553     -2.66321      6.24481        -0.000980      0.002760      0.005655
     -1.45553      5.79830      6.24481         0.000275     -0.000775     -0.007653
     -2.91106     -2.66321     12.48963         0.000331      0.001261      0.000634
     -2.91106      2.66321     12.48963        -0.002287     -0.003050     -0.000650
     -1.45553      2.66321      6.24481         0.003059      0.000385      0.019559
     -2.91106     -5.79830     12.48963        -0.000516     -0.001485      0.003222
      0.44945     -0.00000      6.39734        -0.008005      0.019385      0.027802
     -6.89237     -4.23076      6.37310        -0.013610      0.001277     -0.004619
     -1.00608     -0.00000     12.64215        -0.013029     -0.000714     -0.006597
      2.52578      4.23076     12.36134         0.021868      0.000116      0.011651
     -4.81605      0.00000     12.33710         0.013948     -0.002245      0.002260
     -3.36052      0.00000      6.09229         0.014735      0.003157      0.005473
 -----------------------------------------------------------------------------------
    total drift:                               -0.001866     -0.005962     -0.012444
```

## Frequencies at the wave vectors that the supercell holds, in THz

(−0.333, 0.333, 0.333): 1.20 1.34 1.46 1.49 1.53 1.62 1.77 1.89 2.01 2.21 2.29 2.56 2.74 2.87 2.96 3.10 3.19 3.29 3.37 4.03 4.22 4.80 5.15 5.41 5.49 5.78 5.86 6.11 6.43 6.70 7.52 7.71 8.09 8.48 8.53 8.68 9.16 9.34 9.47 9.59 9.67 9.82 10.02 10.15 10.19 10.22 10.28 10.37 12.40 12.66 12.84 13.63 13.73 13.95 14.64 15.00 15.25 15.43 15.81 16.14 16.36 16.72 16.92 16.93 16.93 17.12 17.54 17.68 18.02 18.47 18.73 19.05 19.21 19.39 19.74 19.93 20.04 20.66 21.03 21.10 21.21 21.60 21.97 22.02 22.12 22.19 22.34 22.40 22.80 22.83

Further known sources of error: the phonons' missing dipole–dipole term.
